# Inelastic neutron scattering: TiMn2Se4O2, polymorph F2

The nominal charges in TiMn2Se4O2 are Ti +4, Mn +4, Se -2 and O -2.

Inelastic neutron scattering of polymorph F2: peaks of a powder's coherent one-phonon spectrum at 20 K, from the learned potential's phonons, averaged over Q from 2 to 10 1/Å
Polymorph F2's values are those of ordering F2-1 (P2_1, 54 atoms) alone. It stands for 100% of the weight at 300 K, which is its own and that of any other orderings that weren't calculated and are assigned to it. It is periodic, so disorder among the sites isn't included.
A peak is a bin, 1.32 meV wide, that stands over three combined standard errors above the dip between it and any higher one. The search starts after the first bin that lies wholly above 0.1 THz, and at most the ten highest are listed.
| Energy (meV) | THz | S (fm² per meV and atom) | Standard error of S over ten batches of directions |
| --- | --- | --- | --- |
| 7.2 | 1.75 | 0.2073 | ±0.0040 |
| 17.8 | 4.30 | 0.0795 | ±0.0011 |
| 20.4 | 4.94 | 0.0646 | ±0.0006 |
| 25.7 | 6.21 | 0.0559 | ±0.0008 |
| 29.7 | 7.17 | 0.0535 | ±0.0010 |
| 33.6 | 8.13 | 0.0814 | ±0.0010 |
| 41.5 | 10.04 | 0.0229 | ±0.0005 |
| 45.5 | 10.99 | 0.0277 | ±0.0005 |
| 58.6 | 14.18 | 0.0175 | ±0.0002 |
| 85.0 | 20.55 | 0.0110 | ±0.0002 |

Limits and warnings
The bars cover the sampling alone. Incoherent scattering, absorption, scattering by several phonons and the modes' widths are left out, as is which Q and E an instrument can reach.
For Mn in F2 46% of the rms force isn't harmonic at 600 K, so that element's motion is rough from there.
No separate long-range electric term is added to the phonons, so the splitting of longitudinal from transverse optical modes is missing at Γ and rough near it.
The potential has no spins, and magnetic scattering is left out.

Wall time and hardware
The phonons, the pair distributions and the neutron spectra together, in the learned potential, for F2 (54 atoms in the cell): 85 s on one H100 and 20 CPU cores, both shared with up to five other calculations.
